# A search for the whole electrode reaction for S634: Li2Cr2AsBr5

Its self-consistent runs, the preliminary ones and those for corrections included. Energies and band edges depend on the cutoff and k-points, and different programs and functionals share no zero
| Program | Functional | Cutoff (eV) | Cell | Å³/atom | k-points | Energy (eV) | Pressure (GPa) | Largest force (eV/Å) |
| --- | --- | --- | --- | --- | --- | --- | --- | --- |
| VASP | r2scan+rvv10 (spin) | 500 | Cr2As2 | 17.035 | 10 | −63.15296 |  | 0.0000 |
| VASP | r2scan+rvv10 (spin) | 600 | Cr2As2 | 16.825 | 21 | −63.16899 | −0.046 | 0.0000 |
| VASP | r2scan+rvv10 (spin) | 500 | Cr2As2 | 16.825 | 48 | −63.05713 |  | 0.0000 |
| VASP | r2scan+rvv10 (spin) | 500 | Cr2As2 | 16.825 | 48 | −63.13677 |  | 0.0000 |
| VASP | r2scan+rvv10 (spin) | 500 | Cr4As4 | 16.825 | 62 | −126.16282 |  | 0.4592 |
| VASP | r2scan+rvv10 (spin) | 500 | Cr2As2 | 16.825 | 56 | −63.13939 |  | 0.0000 |
| VASP | r2scan+rvv10 (spin) | 500 | Cr4As4 | 16.825 | 72 | −126.08857 |  | 0.0949 |
| VASP | r2scan+rvv10 (spin) | 500 | Cr4As4 | 16.825 | 72 | −126.21625 |  | 0.1331 |
| VASP | r2scan+rvv10 (spin) | 600 | Cr2As2 | 16.505 | 21 | −63.23764 | −0.029 | 0.0000 |
| VASP | r2scan+rvv10 (spin) | 600 | Cr2As2 | 16.508 | 21 | −63.23779 | 0.079 | 0.0000 |
| VASP | r2scan+rvv10 (spin) | 600 | Cr2As2 | 16.508 | 144 | −63.23850 | −0.001 | 0.0000 |
| VASP | r2scan+rvv10 (spin) | 600 | Cr2As2 | 16.825 | 135 | −63.17281 | 0.034 | 0.0000 |
| VASP | r2scan+rvv10 (spin) | 500 | Cr2As2 | 17.035 | 48 | −63.13419 |  | 0.0000 |
| VASP | r2scan+rvv10 (spin) | 500 | Cr2As2 | 17.035 | 48 | −63.01697 |  | 0.0000 |
| VASP | r2scan+rvv10 (spin) | 500 | Cr4As4 | 17.035 | 62 | −126.13546 |  | 0.4251 |
| VASP | r2scan+rvv10 (spin) | 500 | Cr2As2 | 17.035 | 56 | −63.13803 |  | 0.0000 |
| VASP | r2scan+rvv10 (spin) | 600 | Cr4As4 | 16.454 | 17 | −126.33885 | 0.027 | 0.0240 |
| VASP | r2scan+rvv10 (spin) | 600 | Cr4As4 | 16.454 | 77 | −126.33026 | 0.144 | 0.0300 |
| VASP | r2scan+rvv10 (spin) | 500 | Cr2As2 | 16.508 | 48 | −62.97388 |  | 0.0000 |
| VASP | r2scan+rvv10 (spin) | 500 | Cr2As2 | 16.508 | 48 | −63.20445 |  | 0.0000 |
| VASP | r2scan+rvv10 (spin) | 500 | Cr4As4 | 16.508 | 62 | −125.88849 |  | 0.7941 |
| VASP | r2scan+rvv10 (spin) | 500 | Cr2As2 | 16.508 | 56 | −62.97702 |  | 0.0000 |
| VASP | r2scan+rvv10 (spin) | 600 | Cr4As4 | 16.474 | 17 | −126.33800 | −0.006 | 0.0018 |
| VASP | r2scan+rvv10 (spin) | 600 | Cr4As4 | 16.462 | 17 | −126.33887 | 0.097 | 0.0014 |
| VASP | r2scan+rvv10 (spin) | 600 | Cr4As4 | 16.462 | 77 | −126.33048 | 0.087 | 0.0086 |
| VASP | r2scan+rvv10 (spin) | 500 | Cr2Br6 | 28.369 | 5 | −119.93638 |  | 0.0331 |
| VASP | r2scan+rvv10 (spin) | 600 | Cr2Br6 | 26.500 | 4 | −120.01671 | −0.011 | 0.0011 |
| VASP | r2scan+rvv10 | 500 | Cr2Br6 | 26.500 | 5 | −114.64645 |  | 0.4877 |
| VASP | r2scan+rvv10 (spin) | 500 | Cr2Br6 | 26.500 | 5 | −119.98252 |  | 0.0051 |
| VASP | r2scan+rvv10 (spin) | 500 | Cr2Br6 | 26.500 | 5 | −119.95064 |  | 0.0162 |
| VASP | r2scan+rvv10 (spin) | 500 | Cr4Br12 | 26.500 | 4 | −239.95927 |  | 0.0068 |
| VASP | r2scan+rvv10 (spin) | 500 | Cr2Br6 | 26.500 | 8 | −119.98246 |  | 0.0043 |
| VASP | r2scan+rvv10 (spin) | 500 | Cr4Br12 | 26.500 | 4 | −239.89884 |  | 0.0159 |
| VASP | r2scan+rvv10 (spin) | 600 | Cr2Br6 | 26.500 | 19 | −120.01570 | 0.071 | 0.0032 |
| VASP | r2scan+rvv10 (spin) | 500 | Li1Br1 | 20.878 | 10 | −20.60768 |  | 0.0000 |
| VASP | r2scan+rvv10 | 600 | Li1Br1 | 20.242 | 8 | −20.60864 | 0.021 | 0.0000 |
| VASP | r2scan+rvv10 | 600 | Li1Br1 | 20.242 | 29 | −20.61835 | −0.082 | 0.0000 |
| VASP | r2scan+rvv10 (spin) | 500 | Cr4As4 | 17.198 | 12 | −126.29397 |  | 0.0403 |
| VASP | r2scan+rvv10 (spin) | 600 | Cr4As4 | 16.804 | 16 | −126.35345 | −0.010 | 0.0046 |
| VASP | r2scan+rvv10 (spin) | 500 | Cr4As4 | 16.804 | 40 | −126.21651 |  | 0.1267 |
| VASP | r2scan+rvv10 (spin) | 500 | Cr4As4 | 16.804 | 40 | −126.27616 |  | 0.0069 |
| VASP | r2scan+rvv10 (spin) | 500 | Cr4As4 | 16.804 | 40 | −126.10564 |  | 0.0912 |
| VASP | r2scan+rvv10 (spin) | 500 | Cr4As4 | 16.804 | 40 | −126.10186 |  | 0.0050 |
| VASP | r2scan+rvv10 (spin) | 500 | Cr8As8 | 16.804 | 53 | −252.35322 |  | 0.4127 |
| VASP | r2scan+rvv10 (spin) | 500 | Cr4As4 | 16.804 | 48 | −126.27965 |  | 0.0109 |
| VASP | r2scan+rvv10 (spin) | 500 | Cr8As8 | 16.804 | 36 | −252.20246 |  | 0.1011 |
| VASP | r2scan+rvv10 (spin) | 500 | Cr4As4 | 16.804 | 46 | −126.28411 |  | 0.0016 |
| VASP | r2scan+rvv10 (spin) | 500 | Cr8As8 | 16.804 | 30 | −252.12282 |  | 0.3834 |
| VASP | r2scan+rvv10 (spin) | 500 | Cr4As4 | 16.804 | 48 | −126.27938 |  | 0.0082 |
| VASP | r2scan+rvv10 (spin) | 600 | Cr4As4 | 16.508 | 16 | −126.46461 | 0.080 | 0.0061 |
| VASP | r2scan+rvv10 (spin) | 600 | Cr4As4 | 16.554 | 18 | −126.47375 | −0.088 | 0.0086 |
| VASP | r2scan+rvv10 (spin) | 600 | Cr4As4 | 16.554 | 75 | −126.47436 | −0.288 | 0.0062 |
| VASP | r2scan+rvv10 (spin) | 600 | Cr4As4 | 16.804 | 72 | −126.34653 | 0.158 | 0.0036 |
| VASP | r2scan+rvv10 (spin) | 500 | Cr4As4 | 17.198 | 40 | −126.23520 |  | 0.0303 |
| VASP | r2scan+rvv10 (spin) | 500 | Cr4As4 | 17.198 | 40 | −126.02494 |  | 0.0778 |
| VASP | r2scan+rvv10 (spin) | 500 | Cr4As4 | 17.198 | 40 | −126.17610 |  | 0.0930 |
| VASP | r2scan+rvv10 (spin) | 600 | Cr4As4 | 16.414 | 16 | −126.36584 | 0.047 | 0.0118 |
| VASP | r2scan+rvv10 (spin) | 600 | Cr4As4 | 16.414 | 72 | −126.36184 | 0.259 | 0.0135 |
| VASP | r2scan+rvv10 (spin) | 500 | Cr4As4 | 16.554 | 40 | −125.93014 |  | 0.0119 |
| VASP | r2scan+rvv10 (spin) | 500 | Cr4As4 | 16.554 | 40 | −126.09477 |  | 0.0491 |
| VASP | r2scan+rvv10 (spin) | 500 | Cr4As4 | 16.554 | 40 | −125.55399 |  | 0.1756 |
| VASP | r2scan+rvv10 (spin) | 500 | Cr4As4 | 16.554 | 40 | −126.39313 |  | 0.0056 |
| VASP | r2scan+rvv10 (spin) | 500 | Cr8As8 | 16.554 | 33 | −252.17368 |  | 0.1579 |
| VASP | r2scan+rvv10 (spin) | 500 | Cr4As4 | 16.554 | 46 | −125.92228 |  | 0.0159 |
| VASP | r2scan+rvv10 (spin) | 500 | Cr8As8 | 16.554 | 30 | −252.10234 |  | 0.6568 |
| VASP | r2scan+rvv10 (spin) | 500 | Cr4As4 | 16.554 | 48 | −125.92311 |  | 0.0028 |
| VASP | r2scan+rvv10 (spin) | 500 | Cr2Br6 | 31.342 | 5 | −119.78610 |  | 0.0491 |
| VASP | r2scan+rvv10 (spin) | 600 | Cr2Br6 | 26.516 | 4 | −120.01692 | −0.065 | 0.0121 |
| VASP | r2scan+rvv10 (spin) | 600 | Cr2Br6 | 26.515 | 4 | −120.01677 | 0.003 | 0.0026 |
| VASP | r2scan+rvv10 | 500 | Cr2Br6 | 26.515 | 5 | −114.64649 |  | 0.4923 |
| VASP | r2scan+rvv10 (spin) | 500 | Cr2Br6 | 26.515 | 5 | −119.98249 |  | 0.0044 |
| VASP | r2scan+rvv10 (spin) | 500 | Cr2Br6 | 26.515 | 5 | −119.95058 |  | 0.0202 |
| VASP | r2scan+rvv10 (spin) | 500 | Cr4Br12 | 26.515 | 4 | −239.95920 |  | 0.0054 |
| VASP | r2scan+rvv10 (spin) | 500 | Cr2Br6 | 26.515 | 8 | −119.98245 |  | 0.0040 |
| VASP | r2scan+rvv10 (spin) | 500 | Cr4Br12 | 26.515 | 4 | −239.89869 |  | 0.0189 |
| VASP | r2scan+rvv10 (spin) | 600 | Cr2Br6 | 26.515 | 19 | −120.01572 | 0.069 | 0.0012 |
| VASP | r2scan+rvv10 (spin) | 500 | Cr2Br6 | 31.342 | 14 | −119.78608 |  | 0.0490 |
| VASP | r2scan+rvv10 (spin) | 500 | Cr2Br6 | 31.342 | 14 | −119.75584 |  | 0.0468 |
| VASP | r2scan+rvv10 (spin) | 500 | Cr4Br12 | 31.342 | 8 | −239.57105 |  | 0.0500 |
| VASP | r2scan+rvv10 (spin) | 500 | Li5Cr1Br8 | 22.853 | 7 | −163.01836 |  | 0.0618 |
| VASP | r2scan+rvv10 (spin) | 600 | Li5Cr1Br8 | 22.513 | 5 | −163.02250 | 0.004 | 0.0132 |
| VASP | r2scan+rvv10 | 500 | Li5Cr1Br8 | 22.513 | 7 | −159.95275 |  | 0.2391 |
| VASP | r2scan+rvv10 (spin) | 500 | Li5Cr1Br8 | 22.513 | 7 | −163.02777 |  | 0.0129 |
| VASP | r2scan+rvv10 (spin) | 500 | Li10Cr2Br16 | 22.513 | 6 | −326.05389 |  | 0.0160 |
| VASP | r2scan+rvv10 (spin) | 500 | Li5Cr1Br8 | 22.513 | 10 | −163.02718 |  | 0.0129 |
| VASP | r2scan+rvv10 (spin) | 600 | Li5Cr1Br8 | 22.513 | 18 | −163.06741 | −0.060 | 0.0140 |
| VASP | r2scan+rvv10 (spin) | 500 | Li6As2 | 15.905 | 10 | −59.47556 |  | 0.0270 |
| VASP | r2scan+rvv10 | 600 | Li6As2 | 15.836 | 8 | −59.46528 | −0.003 | 0.0033 |
| VASP | r2scan+rvv10 | 600 | Li6As2 | 15.836 | 24 | −59.50529 | −0.176 | 0.0012 |
| VASP | r2scan+rvv10 (spin) | 500 | Cr1 | 11.287 | 29 | −16.23287 |  | 0.0000 |
| VASP | r2scan+rvv10 | 600 | Cr1 | 11.220 | 72 | −16.24287 | 0.276 | 0.0000 |
| VASP | r2scan+rvv10 (spin) | 500 | Cr1 | 11.220 | 145 | −16.23007 |  | 0.0000 |
| VASP | r2scan+rvv10 | 500 | Cr1 | 11.220 | 145 | −16.23007 |  | 0.0000 |
| VASP | r2scan+rvv10 (spin) | 500 | Cr2 | 11.220 | 85 | −32.76103 |  | 0.0000 |
| VASP | r2scan+rvv10 (spin) | 500 | Cr2 | 11.220 | 333 | −32.45918 |  | 0.0000 |
| VASP | r2scan+rvv10 (spin) | 500 | Cr4 | 11.220 | 45 | −64.91827 |  | 0.0000 |
| VASP | r2scan+rvv10 (spin) | 500 | Cr4 | 11.220 | 115 | −64.92089 |  | 0.0012 |
| VASP | r2scan+rvv10 (spin) | 500 | Cr1 | 12.804 | 120 | −16.06865 |  | 0.0000 |
| VASP | r2scan+rvv10 (spin) | 500 | Cr2 | 12.804 | 70 | −32.92302 |  | 0.0000 |
| VASP | r2scan+rvv10 (spin) | 500 | Cr1 | 12.804 | 125 | −16.07335 |  | 0.0000 |
| VASP | r2scan+rvv10 (spin) | 600 | Cr2 | 12.816 | 44 | −32.94924 | −0.128 | 0.0000 |
| VASP | r2scan+rvv10 (spin) | 600 | Cr2 | 12.816 | 168 | −32.94985 | −0.246 | 0.0000 |
| VASP | r2scan+rvv10 (spin) | 500 | Cr1 | 12.816 | 120 | −16.06648 |  | 0.0000 |
| VASP | r2scan+rvv10 (spin) | 500 | Cr2 | 12.816 | 70 | −32.92280 |  | 0.0000 |
| VASP | r2scan+rvv10 (spin) | 500 | Cr1 | 12.816 | 125 | −16.07104 |  | 0.0000 |
| VASP | r2scan+rvv10 (spin) | 500 | Cr2 | 12.816 | 333 | −32.14677 |  | 0.0000 |
| VASP | r2scan+rvv10 (spin) | 500 | Cr1 | 12.816 | 145 | −16.07359 |  | 0.0000 |
